# Powder patterns and thermal motion: Sn2B2OF8, polymorph S11

DFT here is VASP in r²SCAN+rVV10.

The nominal charges in Sn2B2OF8 are Sn +2, B +3, O -2 and F -1.

Conventional cell of polymorph S11 at 300 K, from DFT's static cell and the learned potential's expansion by zero-point and thermal motion together
| Space group | a (Å) | b | c | α (°) | β | γ |
| --- | --- | --- | --- | --- | --- | --- |
| P1 | 4.648 | 6.820 | 22.565 | 89.4 | 84.2 | 77.3 |

Its highest X-ray peaks from 2θ = 3.1° to 70°, simulated for a wavelength of 1.5406 Å and lines 0.12° wide, each given by the reflection that adds the most at its top, and how far the learned potential's own cell would shift that
| h k l | d (Å) | 2θ (°) | Peak's height (highest = 100) | Shift in 2θ (°) |
| --- | --- | --- | --- | --- |
| 0 0 4 | 5.612 | 15.78 | 100 | 0.01 |
| 1 1 0 | 4.185 | 21.21 | 47 | −0.30 |
| 1 −1 0 | 3.404 | 26.16 | 91 | −1.05 |
| 0 1 6 | 3.244 | 27.47 | 47 | −0.09 |
| 1 0 6 | 3.034 | 29.41 | 42 | −0.35 |
| 0 1 10 | 2.119 | 42.63 | 45 | −0.05 |

Mean square displacements in S11 at 300 K, in the learned potential (Å²)
| B | O | F | Sn |
| --- | --- | --- | --- |
| 0.0196 | 0.0218 | 0.0286 | 0.0209 |

Limits and warnings
Texture, absorption, anomalous scattering and diffuse scattering are left out.
Neutrons are strongly absorbed by natural B, and that absorption is left out.
With the force constants interpolated between the supercell's own wave vectors, S11 has imaginary modes down to 0.36i THz, which are left out of any sum that meets them. At q = (−1/18, −1/6, 2/9) in the conventional cell's reciprocal axes, interpolation gives 0.36i THz, and a supercell that holds that wave vector gives 0.35 THz. So that mode is an artefact of the interpolation. False softness tends to overstate the atoms' thermal motion, and makes other values that hang on the lowest modes less sure.
In S11 48% of the rms force at 600 K isn't harmonic, so its values at that temperature and above are rough.
No separate long-range electric term is added to the phonons, so the splitting of longitudinal from transverse optical modes is missing at Γ and rough near it.
